# Phonons of Au in DFT: KTl2Zn12Ag6Au3F36

Calculated with VASP (r²SCAN+rVV10) and phonopy.

## The displacements

| Run | Atom | Displacement (Å) | Energy above the undisplaced cell (meV) | Restoring force over displacement (eV/Å²) | Electronic steps |
| --- | --- | --- | --- | --- | --- |
| 1 | Au 1 | −0.0047 −0.0189 −0.0047 | 1.22 | 6.091 | 9 |
| 2 | Au 1 | 0.0047 0.0189 0.0047 | 1.22 | 6.094 | 9 |

## The run that the report quotes

```
DAV:   3    -0.133454512778E+04   -0.17550E-01   -0.38417E-01 22836   0.292E+00    0.127E+00
DAV:   4    -0.133452304022E+04    0.22088E-01   -0.91323E-02 22952   0.197E+00    0.192E-01
DAV:   5    -0.133452383387E+04   -0.79365E-03   -0.37080E-03 22716   0.490E-01    0.103E-01
DAV:   6    -0.133452396794E+04   -0.13407E-03   -0.25777E-04 24102   0.111E-01    0.311E-02
DAV:   7    -0.133452399793E+04   -0.29988E-04   -0.23279E-05 20782   0.275E-02    0.122E-02
DAV:   8    -0.133452400115E+04   -0.32220E-05   -0.11940E-06  8862   0.110E-02    0.794E-03
DAV:   9    -0.133452400154E+04   -0.39620E-06   -0.10146E-06  8118   0.673E-03
   1 F= -.13345240E+04 E0= -.13345023E+04  d E =-.434809E-01
```

```
  FREE ENERGIE OF THE ION-ELECTRON SYSTEM (eV)
  ---------------------------------------------------
  free  energy   TOTEN  =     -1334.52400154 eV

  energy  without entropy=    -1334.48052060  energy(sigma->0) =    -1334.50226107
 POSITION                                       TOTAL-FORCE (eV/Angst)
 -----------------------------------------------------------------------------------
     -2.04666     -8.18666     -2.04666        -0.027500     -0.115530     -0.027500
     -2.05138     -6.15414     -0.00000        -0.001663      0.024067      0.027283
     -2.05138     -4.10276      2.05138        -0.000032     -0.001337     -0.001833
     -2.05138     -2.05138      4.10276        -0.000321      0.000725     -0.000321
     -4.10276     -8.20552      4.10276         0.001790     -0.001129     -0.000009
     -6.15414     -2.05138     -0.00000         0.009799     -0.007248      0.009799
     -6.15414     -0.00000      2.05138        -0.000508     -0.001475      0.001324
     -0.00000     -4.10276      4.10276        -0.001730      0.011741     -0.016764
     -2.05138    -10.25689      4.10276         0.000074      0.006103      0.000074
     -2.05138     -2.05138      0.00000         0.024702      0.021853     -0.002651
     -4.10276     -2.05138      2.05138        -0.001108      0.000166     -0.001108
     -4.10276     -0.00000      4.10276        -0.000917     -0.007403     -0.000020
     -6.15414     -6.15414      4.10276         0.027283      0.024067     -0.001663
     -6.15414      2.05138      0.00000        -0.000443      0.005701     -0.000443
     -0.00000     -2.05138      2.05138        -0.001493      0.012036     -0.016643
     -4.10276     -0.00000      0.00000         0.001324     -0.001475     -0.000508
     -4.10276      2.05138      2.05138        -0.000138      0.001172     -0.000138
     -6.15414     -4.10276      2.05138         0.000076     -0.000024     -0.000761
     -2.05138     -0.00000      2.05138        -0.000020     -0.007403     -0.000917
     -4.10276     -6.15414      2.05138         0.000188      0.000493      0.000188
     -4.10276     -4.10276      4.10276        -0.001833     -0.001337     -0.000032
     -2.05138     -8.20552      2.05138        -0.000009     -0.001129      0.001790
     -2.05138     -6.15414      4.10276         0.009296     -0.008241      0.009296
     -2.05138      2.05138      0.00000        -0.016764      0.011741     -0.001730
     -6.15414     -2.05138      4.10276        -0.002651      0.021853      0.024702
     -4.10276      4.10276      0.00000        -0.016643      0.012036     -0.001493
     -4.10276     -4.10276     -0.00000        -0.000761     -0.000024      0.000076
 -----------------------------------------------------------------------------------
    total drift:                               -0.000022      0.000243     -0.000022
```

## Frequencies at the wave vectors that the supercell holds, in THz

(0.333, 0.333, 0.333): 1.44 1.44 3.79

(−0.444, −0.111, −0.111): 1.53 1.83 4.01

(0.111, −0.222, −0.222): 1.73 1.73 3.54

(0.000, 0.333, −0.333): 2.01 3.40 3.49

(0.444, −0.222, 0.444): 2.22 2.90 3.95
